# A search for the first reaction for S3: Sr5Ge2Cl2

Its self-consistent runs, the preliminary ones and those for corrections included. Energies and band edges depend on the cutoff and k-points, and different programs and functionals share no zero
| Program | Functional | Cutoff (eV) | Cell | Å³/atom | k-points | Energy (eV) | Pressure (GPa) | Largest force (eV/Å) |
| --- | --- | --- | --- | --- | --- | --- | --- | --- |
| VASP | r2scan+rvv10 (spin) | 500 | Sr1Cl2 | 28.430 | 8 | −39.74294 |  | 0.0000 |
| VASP | r2scan+rvv10 | 600 | Sr1Cl2 | 27.998 | 8 | −39.74831 | −0.010 | 0.0000 |
| VASP | r2scan+rvv10 | 600 | Sr1Cl2 | 27.998 | 16 | −39.74834 | 0.054 | 0.0000 |
| VASP | r2scan+rvv10 (spin) | 500 | Sr8Ge4 | 33.486 | 6 | −218.10864 |  | 0.0395 |
| VASP | r2scan+rvv10 | 600 | Sr8Ge4 | 33.112 | 6 | −218.11987 | −0.012 | 0.0045 |
| VASP | r2scan+rvv10 | 600 | Sr8Ge4 | 33.112 | 18 | −218.18516 | 0.043 | 0.0108 |
| VASP | r2scan+rvv10 (spin) | 500 | Sr4Cl8 | 25.865 | 9 | −159.07157 |  | 0.0276 |
| VASP | r2scan+rvv10 | 600 | Sr4Cl8 | 25.288 | 6 | −159.10204 | 0.018 | 0.0057 |
| VASP | r2scan+rvv10 | 600 | Sr4Cl8 | 25.288 | 20 | −159.10289 | 0.094 | 0.0059 |
| VASP | r2scan+rvv10 | 600 | O1H2 | 650.000 | 1 | −15.06425 | −0.002 | 0.0013 |
| VASP | r2scan+rvv10 | 600 | O1H2 | 650.000 | 1 | −15.06427 | −0.002 | 0.0012 |
| VASP | r2scan+rvv10 (spin) | 500 | H24O12 | 7.553 | 6 | −189.25167 |  | 0.1471 |
| VASP | r2scan+rvv10 | 600 | H24O12 | 7.623 | 6 | −189.36404 | 0.038 | 0.0119 |
| VASP | r2scan+rvv10 | 600 | H24O12 | 7.623 | 16 | −189.36342 | −0.243 | 0.0127 |
| VASP | r2scan+rvv10 (spin) | 500 | H24O12 | 7.799 | 6 | −189.14530 |  | 0.1302 |
| VASP | r2scan+rvv10 | 600 | H24O12 | 7.701 | 6 | −189.29033 | 0.054 | 0.0072 |
| VASP | r2scan+rvv10 | 600 | H24O12 | 7.701 | 18 | −189.29000 | −0.189 | 0.0077 |
| VASP | r2scan+rvv10 (spin) | 500 | H8O4 | 6.227 | 12 | −63.04217 |  | 0.1829 |
| VASP | r2scan+rvv10 | 600 | H8O4 | 6.065 | 12 | −63.09342 | 0.128 | 0.0228 |
| VASP | r2scan+rvv10 | 600 | H8O4 | 6.065 | 40 | −63.09322 | −0.156 | 0.0229 |
| VASP | r2scan+rvv10 (spin) | 500 | Sr2Ge2 | 28.813 | 16 | −68.96203 |  | 0.1327 |
| VASP | r2scan+rvv10 | 600 | Sr2Ge2 | 28.523 | 18 | −68.97629 | 0.003 | 0.0074 |
| VASP | r2scan+rvv10 | 600 | Sr2Ge2 | 28.523 | 180 | −68.96273 | −0.113 | 0.0827 |
| VASP | r2scan+rvv10 (spin) | 500 | Sr2H2Cl2 | 19.602 | 12 | −68.61608 |  | 0.0598 |
| VASP | r2scan+rvv10 | 600 | Sr2H2Cl2 | 19.237 | 9 | −68.63386 | 0.014 | 0.0062 |
| VASP | r2scan+rvv10 | 600 | Sr2H2Cl2 | 19.237 | 24 | −68.63382 | 0.016 | 0.0064 |
| VASP | r2scan+rvv10 (spin) | 500 | Sr8Cl12O2 | 25.685 | 4 | −302.51468 |  | 0.0506 |
| VASP | r2scan+rvv10 | 600 | Sr8Cl12O2 | 25.116 | 4 | −302.56511 | −0.010 | 0.0026 |
| VASP | r2scan+rvv10 | 600 | Sr8Cl12O2 | 25.116 | 12 | −302.56546 | 0.066 | 0.0026 |
| VASP | r2scan+rvv10 (spin) | 500 | Sr12Ge4O4 | 25.893 | 8 | −344.16285 |  | 0.0535 |
| VASP | r2scan+rvv10 | 600 | Sr12Ge4O4 | 25.457 | 8 | −344.19364 | −0.013 | 0.0095 |
| VASP | r2scan+rvv10 | 600 | Sr12Ge4O4 | 25.457 | 12 | −344.23162 | −0.008 | 0.0106 |
| VASP | r2scan+rvv10 (spin) | 500 | Sr10Ge6H2 | 28.810 | 5 | −295.52795 |  | 0.1651 |
| VASP | r2scan+rvv10 (spin) | 600 | Sr10Ge6H2 | 28.359 | 5 | −295.57279 | 0.003 | 0.0181 |
| VASP | r2scan+rvv10 | 500 | Sr10Ge6H2 | 28.359 | 12 | −295.50670 |  | 0.0206 |
| VASP | r2scan+rvv10 (spin) | 500 | Sr10Ge6H2 | 28.359 | 12 | −295.55107 |  | 0.0286 |
| VASP | r2scan+rvv10 (spin) | 600 | Sr10Ge6H2 | 28.359 | 18 | −295.57105 | 0.050 | 0.0341 |
| VASP | r2scan+rvv10 (spin) | 500 | Sr10Ge6 | 32.916 | 5 | −287.04862 |  | 0.0513 |
| VASP | r2scan+rvv10 | 600 | Sr10Ge6 | 32.321 | 5 | −287.08056 | −0.005 | 0.0094 |
| VASP | r2scan+rvv10 | 600 | Sr10Ge6 | 32.321 | 18 | −287.02475 | 0.039 | 0.0393 |
